# The study of a defect in HSE06 for F2-1: Na13Li5Cu4Ag2Cl24

Its self-consistent runs, the preliminary ones and those for corrections included. Energies and band edges depend on the cutoff and k-points, and different programs and functionals share no zero. A gap that is reported also takes in k-points off these meshes
| Program | Functional | Cutoff (eV) | Cell | Å³/atom | k-points | Energy (eV) | Band edges on its mesh (eV) | Pressure (GPa) | Largest force (eV/Å) |
| --- | --- | --- | --- | --- | --- | --- | --- | --- | --- |
| Our DFT code | r2scan+rvv10 | 500 | Na13Li5Ag2Cu4Cl24 | 20.030 | 7 | −88166.76021 | 4.9310 7.2021 | 0.185 | 0.0229 |
| Our DFT code | r2scan+rvv10 | 500 | Na13Li5Ag2Cu4Cl24 | 20.164 | 7 | −88166.76553 | 4.8694 7.1267 | −0.015 | 0.0082 |
| Our DFT code | r2scan+rvv10 | 500 | Na13Li5Ag2Cu4Cl24 | 20.164 | 23 | −88166.76572 | 4.8838 7.1267 | −0.015 | 0.0082 |
| Our DFT code | r2scan (the frozen core as stored) | 500 | Na13Li5Ag2Cu4Cl24 | 20.164 | 7 | −88195.91201 | 4.8873 7.1828 | 0.722 | 0.0165 |
| Our DFT code | r2scan (the frozen core as stored) | 500 | Na13Li5Ag2Cu4Cl24 | 20.164 | 23 | −88195.91219 | 4.9017 7.1828 | 0.722 | 0.0165 |
| Our DFT code | r2scan (the frozen core as stored) | 500 | Na13Li5Ag2Cu4Cl24 | 20.164 | 23 | −88195.91219 | 4.9017 7.1828 |  |  |
| Our DFT code | hse06 (the frozen core as stored) | 500 | Na13Li5Ag2Cu4Cl24 | 20.164 | 6 | −88030.97311 | 3.8303 7.3792 |  |  |
| Our DFT code | r2scan (the frozen core as stored) | 500 | Na13Li5Ag2Cu4Cl24 | 20.164 | 14 | −88195.91219 | 4.9063 7.1828 | 0.722 | 0.0165 |
| VASP | r2scan | 330 | Na13Li5Ag2Cu4Cl24 | 20.164 | 14 | −369.68429 |  | 0.526 | 0.0226 |
| VASP | r2scan+rvv10 | 330 | Na13Li5Ag2Cu4Cl24 | 20.164 | 14 | −359.24265 |  | −0.200 | 0.0239 |
| Our DFT code | r2scan | 500 | Na13Li5Ag2Cu4Cl24 | 20.164 | 7 | −88195.92682 | 4.8900 7.1882 | 0.738 | 0.0163 |
| Our DFT code | r2scan | 500 | Na13Li5Ag2Cu4Cl24 | 20.164 | 23 | −88195.92700 | 4.9043 7.1882 | 0.738 | 0.0163 |
| Our DFT code | r2scan | 500 | Na13Li5Ag2Cu4Cl24 | 20.164 | 7 | −88195.92682 | 4.8900 7.1882 |  |  |
| Our DFT code | r2scan | 500 | Na13Li5Ag2Cu4Cl24 | 20.164 | 10 | −88195.92700 | 4.9065 7.1882 |  |  |

Its other runs
| Program | Run | Functional | Cutoff or basis | Atoms | k-mesh | Charge | Energy (eV) | Levels round the gap (eV) |
| --- | --- | --- | --- | --- | --- | --- | --- | --- |
| VASP | supercell | pbesol | 300 eV | 96 | one point |  | −338.13088 | 2.749 2.788 4.928 5.598 |
| VASP | supercell | pbesol | 300 eV | 96 | one point | -1 | −335.14862 | 2.700 2.728 4.905 5.563 |
| VASP | supercell | pbesol | 300 eV | 96 | one point | -1 | −336.20377 | 2.854 2.895 4.903 5.574 |
| VASP | supercell | pbesol | 300 eV | 96 | one point | -1 | −336.12089 | 2.726 2.774 4.923 5.554 |
| VASP | supercell | pbesol | 300 eV | 96 | one point | +1 | −341.32903 | 2.213 2.228 2.269 4.939 |
| VASP | supercell | pbesol | 300 eV | 96 | one point | +1 | −341.32860 | 2.209 2.225 2.266 4.940 |
| VASP | supercell | pbesol | 300 eV | 96 | one point |  | −338.97842 | 2.457 2.518 4.926 5.609; 2.549 2.584 2.637 4.931 |
| VASP | supercell | pbesol | 300 eV | 96 | one point |  | −338.97770 | 2.470 2.540 4.927 5.610; 2.555 2.598 2.648 4.933 |
| VASP | supercell | pbesol | 300 eV | 96 | one point |  | −338.97711 | 2.462 2.517 4.925 5.610; 2.551 2.581 2.636 4.931 |
| VASP | supercell | r2scan+rvv10 | 330 eV | 96 | one point |  | −718.54358 | 2.556 2.601 5.108 5.741 |
| VASP | supercell | r2scan+rvv10 | 330 eV | 96 | one point | -1 | −716.31041 | 2.685 2.710 5.084 5.723 |
| VASP | supercell | r2scan+rvv10 | 330 eV | 96 | one point | +1 | −720.97785 | 1.953 1.986 2.017 5.120 |
| VASP | supercell | r2scan+rvv10 | 330 eV | 96 | one point |  | −718.91490 | 2.253 2.347 5.104 5.755; 2.376 2.433 2.485 5.114 |
